# Excerpts of the DFT runs: BeXe5Cl12

Calculated with VASP (r²SCAN+rVV10).

The nominal charges in BeXe5Cl12 are Be +2, Xe +2 and Cl -1.

VASP, the last line of OSZICAR for every state that had DFT:
polymorph S2, state S2, 36 atoms: 1 F= -.39358748E+03 E0= -.39358748E+03  d E =-.344587E-11
    E0 / atoms = -393.58748 / 36 = -10.93299 eV
polymorph F1, state F1-1, 36 atoms: 1 F= -.39356457E+03 E0= -.39356457E+03  d E =-.655528E-24
    E0 / atoms = -393.56457 / 36 = -10.93235 eV
polymorph S4, state S4, 36 atoms: 1 F= -.39355599E+03 E0= -.39355599E+03  d E =-.590108E-15
    E0 / atoms = -393.55599 / 36 = -10.93211 eV
polymorph S7, state S7, 36 atoms: 1 F= -.39354598E+03 E0= -.39354598E+03  d E =-.444214E-16
    E0 / atoms = -393.54598 / 36 = -10.93183 eV
polymorph S5, state S5, 36 atoms: 1 F= -.39353131E+03 E0= -.39353131E+03  d E =-.294751E-21
    E0 / atoms = -393.53131 / 36 = -10.93143 eV
polymorph S6, state S6, 36 atoms: 1 F= -.39352199E+03 E0= -.39352199E+03  d E =-.617369E-19
    E0 / atoms = -393.52199 / 36 = -10.93117 eV
polymorph S17, state S17, 36 atoms: 1 F= -.39351776E+03 E0= -.39351776E+03  d E =-.156238E-17
    E0 / atoms = -393.51776 / 36 = -10.93105 eV
polymorph S42, state S42, 36 atoms: 1 F= -.39350165E+03 E0= -.39350165E+03  d E =-.692099E-13
    E0 / atoms = -393.50165 / 36 = -10.93060 eV
polymorph S14, state S14, 36 atoms: 1 F= -.39349706E+03 E0= -.39349706E+03  d E =-.207432E-14
    E0 / atoms = -393.49706 / 36 = -10.93047 eV
polymorph S8, state S8, 36 atoms: 1 F= -.39346359E+03 E0= -.39346359E+03  d E =-.919011E-23
    E0 / atoms = -393.46359 / 36 = -10.92954 eV
polymorph S61, state S61, 36 atoms: 1 F= -.39342839E+03 E0= -.39342839E+03  d E =-.662274E-22
    E0 / atoms = -393.42839 / 36 = -10.92857 eV
polymorph S199, state S199, 36 atoms: 1 F= -.39330559E+03 E0= -.39330559E+03  d E =-.842981E-17
    E0 / atoms = -393.30559 / 36 = -10.92516 eV
polymorph S305, state S305, 36 atoms: 1 F= -.39327473E+03 E0= -.39327473E+03  d E =-.458305E-16
    E0 / atoms = -393.27473 / 36 = -10.92430 eV
polymorph S322, state S322, 36 atoms: 1 F= -.39325162E+03 E0= -.39325162E+03  d E =-.956793E-12
    E0 / atoms = -393.25162 / 36 = -10.92366 eV
polymorph S459, state S459, 36 atoms: 1 F= -.39308301E+03 E0= -.39308301E+03  d E =-.440171E-17
    E0 / atoms = -393.08301 / 36 = -10.91897 eV
polymorph F1, state F1-SQS, 36 atoms: 1 F= -.39052492E+03 E0= -.39049583E+03  d E =-.581837E-01
    E0 / atoms = -390.49583 / 36 = -10.84711 eV

VASP's OSZICAR for state S42:
       N       E                     dE             d eps       ncg     rms          rms(c)
DAV:   1    -0.393534683169E+03   -0.39353E+03   -0.62411E+00  4224   0.773E+00    0.393E+00
DAV:   2    -0.393504761976E+03    0.29921E-01   -0.18701E-01  4960   0.105E+00    0.241E+00
DAV:   3    -0.393501837151E+03    0.29248E-02   -0.72829E-02  4696   0.610E-01    0.456E-01
DAV:   4    -0.393501952873E+03   -0.11572E-03   -0.71032E-03  4728   0.222E-01    0.170E-01
DAV:   5    -0.393501714912E+03    0.23796E-03   -0.13992E-03  4880   0.905E-02    0.102E-01
DAV:   6    -0.393501665946E+03    0.48966E-04   -0.28865E-04  4960   0.532E-02    0.288E-02
DAV:   7    -0.393501659343E+03    0.66027E-05   -0.15681E-04  4592   0.314E-02    0.183E-02
DAV:   8    -0.393501650640E+03    0.87033E-05   -0.39036E-05  3856   0.162E-02
   1 F= -.39350165E+03 E0= -.39350165E+03  d E =-.692099E-13

VASP's OUTCAR for state S42, positions and forces, with the atoms in the order Be Be Cl Cl Cl Cl Cl Cl Cl Cl Cl Cl Cl Cl Cl Cl Cl Cl Cl Cl Cl Cl Cl Cl Cl Cl Xe Xe Xe Xe Xe Xe Xe Xe Xe Xe:
 POSITION                                       TOTAL-FORCE (eV/Angst)
 -----------------------------------------------------------------------------------
      1.28514     10.32859      8.15016        -0.000588     -0.000373      0.000827
      3.88610     10.31298      8.12420         0.000270      0.000160      0.000522
      2.57560      8.78831      7.87559         0.000471     -0.005396      0.000971
      5.22312     10.07920      9.63826         0.000634     -0.001351      0.004506
      5.16081     10.57661      6.57187        -0.001383      0.001246     -0.005665
      2.60155     11.85717      8.43002        -0.000485      0.004555      0.000419
      3.48539      2.71499      8.08231        -0.006157     -0.001086      0.000234
      2.09809      3.89709      8.91931        -0.000423      0.001642      0.001041
      3.13270      7.52182      0.94153         0.007601     -0.001232      0.003327
      3.79353     13.41927     16.28980        -0.008286     -0.005025      0.000863
      6.12253      6.00964     14.12322         0.002425     -0.002262     -0.003965
      0.91110      5.86419      1.96378        -0.000548      0.003592     -0.005292
      6.09075     14.63814     14.67377        -0.013574     -0.005803      0.010014
      5.67352     15.78275      6.55874        -0.014895     -0.013220      0.000329
      4.65741     14.26709      7.37501         0.014403      0.014229     -0.004276
      2.42073     15.58692     13.86760         0.016191      0.008010     -0.012310
      4.51773      4.77520      2.44155         0.002118     -0.000514      0.003271
      2.32848      5.07448     13.14390        -0.003110      0.004578      0.003238
      3.69080      7.81298      4.51539         0.002570     -0.001184     -0.004663
      2.02272      8.85324      4.08190         0.002358     -0.002269     -0.003740
      5.88170     14.08202     10.77719        -0.003026     -0.001345      0.004910
      2.08228     15.17259      9.92747        -0.000780      0.002914     -0.000811
      4.84827      4.80990      6.36070         0.014689      0.017641     -0.007371
      0.74577      6.27604      5.62072        -0.018858     -0.016352      0.009111
      3.98657      8.48753     12.75989        -0.001470      0.000182      0.001876
      2.36755      8.56577     11.60171         0.001394     -0.001037      0.000988
      6.43816     10.25056     14.85450         0.000057     -0.001036      0.003345
      4.99808     15.18460      2.32172         0.001410      0.001980      0.001116
      2.23582      2.83447      4.28870        -0.000215     -0.001831      0.000162
      5.11143      6.19509      9.91755         0.002294      0.000505     -0.002694
      3.87968      7.42045     16.49510        -0.000045     -0.001497      0.001982
      2.36106     12.88818      4.61910         0.000104      0.002909     -0.000844
      3.64533     12.28795     12.37720         0.002609      0.004530     -0.001800
      4.93064     10.73550      2.08346        -0.000258     -0.000375     -0.000121
      4.16261     17.93849     16.38714         0.000299     -0.000967     -0.002136
      4.72570     17.50123     12.12327         0.002205     -0.004520      0.002639
 -----------------------------------------------------------------------------------
    total drift:                                0.000896     -0.002225     -0.002198
